# A search for the easiest hydrolysis for F2-1: NaZn6Cu6Ag5I24

Its self-consistent runs, the preliminary ones and those for corrections included. Energies and band edges depend on the cutoff and k-points, and different programs and functionals share no zero
| Program | Functional | Cutoff (eV) | Cell | Å³/atom | k-points | Energy (eV) | Pressure (GPa) | Largest force (eV/Å) |
| --- | --- | --- | --- | --- | --- | --- | --- | --- |
| VASP | r2scan+rvv10 (spin) | 500 | Ag4I4 | 34.133 | 8 | −174.39023 |  | 0.0677 |
| VASP | r2scan+rvv10 | 600 | Ag4I4 | 32.146 | 4 | −174.52116 | 0.008 | 0.0123 |
| VASP | r2scan+rvv10 | 600 | Ag4I4 | 32.146 | 16 | −174.55678 | −0.103 | 0.0193 |
| VASP | r2scan+rvv10 (spin) | 500 | Cu4I5 | 29.378 | 6 | −165.82488 |  | 0.0361 |
| VASP | r2scan+rvv10 | 600 | Cu4I5 | 28.628 | 9 | −165.85680 | 0.071 | 0.0011 |
| VASP | r2scan+rvv10 (spin) | 500 | Cu4I5 | 28.628 | 11 | −165.85617 |  | 0.0046 |
| VASP | r2scan+rvv10 | 500 | Cu4I5 | 28.628 | 11 | −165.85617 |  | 0.0046 |
| VASP | r2scan+rvv10 (spin) | 500 | Cu4I5 | 28.628 | 18 | −165.85475 |  | 0.0070 |
| VASP | r2scan+rvv10 | 600 | Cu4I5 | 28.628 | 31 | −165.84514 | −0.146 | 0.0064 |
| VASP | r2scan+rvv10 (spin) | 500 | Na1I1 | 33.328 | 8 | −30.57455 |  | 0.0000 |
| VASP | r2scan+rvv10 | 600 | Na1I1 | 32.666 | 8 | −30.57721 | 0.014 | 0.0000 |
| VASP | r2scan+rvv10 | 600 | Na1I1 | 32.666 | 20 | −30.58270 | −0.016 | 0.0000 |
| VASP | r2scan+rvv10 (spin) | 500 | Zn16I32 | 40.875 | 3 | −946.56998 |  | 0.0246 |
| VASP | r2scan+rvv10 | 600 | Zn16I32 | 36.972 | 3 | −947.02757 | 0.019 | 0.0020 |
| VASP | r2scan+rvv10 | 600 | Zn16I32 | 36.972 | 5 | −947.13547 | −0.045 | 0.0117 |
| VASP | r2scan+rvv10 | 600 | O1H2 | 650.000 | 1 | −15.06426 | −0.002 | 0.0012 |
| VASP | r2scan+rvv10 | 600 | O1H2 | 650.000 | 1 | −15.06427 | −0.002 | 0.0012 |
| VASP | r2scan+rvv10 | 600 | H1I1 | 975.000 | 1 | −27.42245 | 0.003 | 0.0047 |
| VASP | r2scan+rvv10 | 600 | H1I1 | 975.000 | 1 | −27.42405 | −0.000 | 0.0124 |
| VASP | r2scan+rvv10 (spin) | 500 | Zn4H8O8 | 10.445 | 10 | −133.21659 |  | 0.1111 |
| VASP | r2scan+rvv10 | 600 | Zn4H8O8 | 10.278 | 8 | −133.26584 | 0.076 | 0.0080 |
| VASP | r2scan+rvv10 | 600 | Zn4H8O8 | 10.278 | 27 | −133.26684 | −0.099 | 0.0088 |
| VASP | r2scan+rvv10 (spin) | 500 | Cu5I6 | 28.947 | 7 | −201.15327 |  | 0.0504 |
| VASP | r2scan+rvv10 | 600 | Cu5I6 | 28.152 | 12 | −201.14275 | −0.002 | 0.0029 |
| VASP | r2scan+rvv10 (spin) | 500 | Cu5I6 | 28.152 | 18 | −201.10718 |  | 0.0204 |
| VASP | r2scan+rvv10 | 500 | Cu5I6 | 28.152 | 18 | −201.10719 |  | 0.0204 |
| VASP | r2scan+rvv10 (spin) | 500 | Cu5I6 | 28.152 | 18 | −201.10718 |  | 0.0203 |
| VASP | r2scan+rvv10 (spin) | 500 | Cu5I6 | 28.152 | 18 | −201.10719 |  | 0.0204 |
| VASP | r2scan+rvv10 | 600 | Cu5I6 | 28.152 | 53 | −201.10967 | 0.266 | 0.0139 |
| VASP | r2scan+rvv10 (spin) | 500 | Zn2Ag4I8 | 36.475 | 6 | −292.67500 |  | 0.0363 |
| VASP | r2scan+rvv10 | 600 | Zn2Ag4I8 | 35.125 | 5 | −292.78993 | 0.015 | 0.0084 |
| VASP | r2scan+rvv10 | 600 | Zn2Ag4I8 | 35.125 | 16 | −292.85668 | −0.081 | 0.0192 |
| VASP | r2scan+rvv10 (spin) | 500 | Na8Zn4I16 | 37.502 | 4 | −481.11372 |  | 0.0636 |
| VASP | r2scan+rvv10 | 600 | Na8Zn4I16 | 36.191 | 3 | −481.19789 | 0.016 | 0.0115 |
| VASP | r2scan+rvv10 | 600 | Na8Zn4I16 | 36.191 | 10 | −481.23079 | 0.034 | 0.0096 |
| VASP | r2scan+rvv10 (spin) | 500 | Cu6I6 | 27.488 | 5 | −211.41358 |  | 0.0331 |
| VASP | r2scan+rvv10 | 600 | Cu6I6 | 26.345 | 4 | −211.37707 | 0.016 | 0.0029 |
| VASP | r2scan+rvv10 | 600 | Cu6I6 | 26.345 | 19 | −211.47946 | −0.221 | 0.0195 |
| VASP | r2scan+rvv10 (spin) | 500 | Cu2Zn1I4 | 30.859 | 6 | −129.64862 |  | 0.0355 |
| VASP | r2scan+rvv10 | 600 | Cu2Zn1I4 | 30.667 | 5 | −129.56272 | −0.017 | 0.0031 |
| VASP | r2scan+rvv10 | 600 | Cu2Zn1I4 | 30.667 | 18 | −129.66601 | −0.226 | 0.0285 |
| VASP | r2scan+rvv10 (spin) | 500 | Cu4I4 | 27.271 | 10 | −140.93732 |  | 0.0447 |
| VASP | r2scan+rvv10 | 600 | Cu4I4 | 26.358 | 8 | −140.91801 | 0.022 | 0.0072 |
| VASP | r2scan+rvv10 | 600 | Cu4I4 | 26.358 | 20 | −140.98512 | −0.248 | 0.0114 |
